# The study of a defect for F1-1: BaSr2Br3Cl3

Its self-consistent runs, the preliminary ones and those for corrections included. Energies and band edges depend on the cutoff and k-points, and different programs and functionals share no zero. A gap that is reported also takes in k-points off these meshes
| Program | Functional | Cutoff (eV) | Cell | Å³/atom | k-points | Energy (eV) | Band edges on its mesh (eV) | Pressure (GPa) | Largest force (eV/Å) |
| --- | --- | --- | --- | --- | --- | --- | --- | --- | --- |
| Our DFT code | r2scan+rvv10 | 500 | Ba4Sr8Br12Cl12 | 28.379 | 7 | −98868.08678 | 4.1690 9.1906 | −0.066 | 0.0130 |
| Our DFT code | r2scan+rvv10 | 500 | Ba4Sr8Br12Cl12 | 28.323 | 7 | −98868.08774 | 4.1898 9.2088 | 0.009 | 0.0046 |
| Our DFT code | r2scan+rvv10 | 500 | Ba4Sr8Br12Cl12 | 28.323 | 23 | −98868.08802 | 4.1898 9.2089 | 0.009 | 0.0046 |
| Our DFT code | r2scan (the frozen core as stored) | 500 | Ba4Sr8Br12Cl12 | 28.323 | 7 | −98912.23427 | 4.1989 9.2771 | 0.871 | 0.0080 |
| Our DFT code | r2scan (the frozen core as stored) | 500 | Ba4Sr8Br12Cl12 | 28.323 | 23 | −98912.23453 | 4.1988 9.2771 | 0.871 | 0.0080 |
| Our DFT code | r2scan (the frozen core as stored) | 500 | Ba4Sr8Br12Cl12 | 28.323 | 23 | −98912.23453 | 4.1988 9.2771 |  |  |
| Our DFT code | hse06 (the frozen core as stored) | 500 | Ba4Sr8Br12Cl12 | 28.323 | 4 | −98663.26674 | 3.7147 9.4601 |  |  |
| Our DFT code | r2scan (the frozen core as stored) | 500 | Ba4Sr8Br12Cl12 | 28.323 | 19 | −98912.23454 | 4.1988 9.2771 | 0.871 | 0.0080 |
| VASP | r2scan | 420 | Ba4Sr8Br12Cl12 | 28.323 | 19 | −554.39826 |  | 1.051 | 0.0469 |
| VASP | r2scan+rvv10 | 420 | Ba4Sr8Br12Cl12 | 28.323 | 19 | −547.25421 |  | 0.283 | 0.0454 |
| Our DFT code | r2scan | 500 | Ba4Sr8Br12Cl12 | 28.323 | 7 | −98912.25501 | 4.2040 9.2794 | 0.889 | 0.0076 |
| Our DFT code | r2scan | 500 | Ba4Sr8Br12Cl12 | 28.323 | 23 | −98912.25527 | 4.2040 9.2794 | 0.889 | 0.0076 |
| Our DFT code | r2scan | 500 | Ba4Sr8Br12Cl12 | 28.323 | 7 | −98912.25501 | 4.2040 9.2794 |  |  |
| VASP | r2scan+rvv10 | 420 | Ba1 | 65.100 | 47 | −26.19049 |  | −0.203 | 0.0000 |
| VASP | r2scan+rvv10 | 420 | Br4 | 33.118 | 34 | −52.22449 |  | −0.710 | 0.0383 |
| VASP | r2scan+rvv10 (spin) | 420 | O2 | 764.940 | 1 | −11.34130 |  | −0.025 | 1.5171 |
| VASP | r2scan+rvv10 | 420 | Sr1 | 56.701 | 45 | −14.82894 |  | −0.125 | 0.0000 |
| Our DFT code | r2scan+rvv10 (spin) | 500 | Ba4Br4Cl4 | 31.582 | 12 | −39379.99872 | 3.8091 8.7177 | −0.827 | 0.0256 |
| Our DFT code | r2scan+rvv10 | 500 | Ba4Br4Cl4 | 30.841 | 8 | −39380.02327 | 4.0584 8.9525 | 0.001 | 0.0243 |
| Our DFT code | r2scan+rvv10 | 500 | Ba4Br4Cl4 | 30.841 | 28 | −39380.02362 | 4.0583 8.9525 | 0.001 | 0.0243 |
| Our DFT code | r2scan+rvv10 (spin) | 500 | Sr4Br4Cl4 | 27.627 | 12 | −29744.10725 | 4.0074 9.1997 | −0.816 | 0.0258 |
| Our DFT code | r2scan+rvv10 | 500 | Sr4Br4Cl4 | 27.020 | 10 | −29744.12638 | 4.2379 9.4028 | 0.062 | 0.0127 |
| Our DFT code | r2scan+rvv10 | 500 | Sr4Br4Cl4 | 27.020 | 32 | −29744.12657 | 4.2378 9.4028 | 0.062 | 0.0128 |
| Our DFT code | r2scan+rvv10 (spin) | 500 | Sr1O2 | 13.980 | 27 | −4691.38027 | 7.9192 11.4041 | −1.633 | 0.0854 |
| Our DFT code | r2scan+rvv10 | 500 | Sr1O2 | 13.714 | 21 | −4691.38533 | 8.1868 11.6024 | 0.005 | 0.0053 |
| Our DFT code | r2scan+rvv10 | 500 | Sr1O2 | 13.714 | 100 | −4691.38540 | 8.1868 11.6024 | 0.004 | 0.0054 |
| Our DFT code | r2scan+rvv10 (spin) | 500 | Sr8Br12O2 | 29.344 | 6 | −63115.14993 | 3.7154 8.7116 | −0.768 | 0.0636 |
| Our DFT code | r2scan+rvv10 | 500 | Sr8Br12O2 | 28.633 | 4 | −63115.19098 | 4.0067 9.0633 | 0.007 | 0.0294 |
| Our DFT code | r2scan+rvv10 | 500 | Sr8Br12O2 | 28.633 | 12 | −63115.19203 | 4.0068 9.0633 | 0.006 | 0.0298 |

Its other runs
| Program | Run | Functional | Cutoff or basis | Atoms | k-mesh | Charge | Energy (eV) | Levels round the gap (eV) |
| --- | --- | --- | --- | --- | --- | --- | --- | --- |
| VASP | supercell | pbesol | 300 eV | 72 | one point |  | −308.97072 | 0.671 0.777 5.478 5.905 |
| VASP | supercell | pbesol | 300 eV | 72 | one point | -1 | −308.70932 | 1.071 1.134 5.426 5.809 |
| VASP | supercell | pbesol | 300 eV | 72 | one point | -1 | −308.86395 | 0.993 1.026 5.415 5.822 |
| VASP | supercell | pbesol | 300 eV | 72 | one point | -1 | −308.87073 | 0.887 0.971 5.428 5.806 |
| VASP | supercell | pbesol | 300 eV | 72 | one point | +1 | −310.40068 | 0.643 0.676 0.717 5.471 |
| VASP | supercell | pbesol | 300 eV | 72 | one point | +1 | −310.35966 | 0.664 0.695 0.731 5.477 |
| VASP | supercell | pbesol | 300 eV | 72 | one point | +1 | −311.86548 | 0.718 0.995 4.108 5.432 |
| VASP | supercell | pbesol | 300 eV | 72 | one point | +1 | −310.74545 | 0.590 0.686 5.465 5.820; 0.626 0.650 0.766 1.410 |
| VASP | supercell | pbesol | 300 eV | 72 | one point | +3 | −313.74867 | 0.587 0.662 0.692 3.333 |
| VASP | supercell | pbesol | 300 eV | 72 | one point | +3 | −313.75843 | 0.584 0.651 0.683 3.394 |
| VASP | supercell | pbesol | 300 eV | 72 | one point | +3 | −313.44478 | 0.591 0.636 0.723 3.859 |
| VASP | supercell | pbesol | 300 eV | 72 | one point | +3 | −313.84673 | 0.589 0.663 3.067 5.493; 0.600 0.623 0.725 0.814 |
| VASP | supercell | pbesol | 300 eV | 72 | one point | -1 | −308.87064 | 0.884 0.971 5.429 5.807 |
| VASP | supercell | pbesol | 300 eV | 72 | one point |  | −309.87782 | 0.662 0.761 5.465 5.820; 0.702 0.758 1.557 5.467 |
| VASP | supercell | pbesol | 300 eV | 72 | one point |  | −310.06924 | 0.654 0.751 5.483 5.784; 0.680 0.749 1.809 5.485 |
| VASP | supercell | pbesol | 300 eV | 72 | one point |  | −309.88144 | 0.664 0.756 5.464 5.821; 0.709 0.755 1.538 5.467 |
| VASP | supercell | pbesol | 300 eV | 72 | one point | +2 | −312.80476 | 0.630 0.714 3.718 5.426; 0.634 0.702 1.039 3.881 |
| VASP | supercell | pbesol | 300 eV | 72 | one point | +2 | −313.11618 | 0.613 0.714 3.134 5.473; 0.623 0.724 0.768 3.277 |
| VASP | supercell | pbesol | 300 eV | 72 | one point | +2 | −312.80299 | 0.631 0.715 3.726 5.426; 0.635 0.702 1.048 3.889 |
| VASP | supercell | r2scan+rvv10 | 420 eV | 72 | one point |  | −1094.52242 | 0.402 0.519 5.827 6.351 |
| VASP | supercell | r2scan+rvv10 | 420 eV | 72 | one point | -1 | −1090.80497 | 0.855 0.929 5.771 6.258 |
| VASP | supercell | r2scan+rvv10 | 420 eV | 72 | one point | +1 | −1093.53022 | 0.449 0.661 4.242 5.735 |
| VASP | supercell | r2scan+rvv10 | 420 eV | 72 | one point | +3 | −1094.87310 | 0.318 0.393 0.424 3.533 |
| VASP | supercell | r2scan+rvv10 | 420 eV | 72 | one point |  | −1092.23826 | 0.374 0.484 5.818 6.252; 0.408 0.488 2.583 5.819 |
| VASP | supercell | r2scan+rvv10 | 420 eV | 72 | one point | +2 | −1094.55560 | 0.361 0.473 3.066 5.783; 0.368 0.478 0.543 3.269 |
| VASP | supercell | pbesol | 300 eV | 72 | one point |  | −308.96970 | 0.671 0.778 5.477 5.907 |
| VASP | supercell | r2scan+rvv10 | 420 eV | 72 | one point | -1 | −1089.17849 | 3.034 3.591 5.744 6.194 |
